# A search for the first reaction for S1: SrVPo3

Its self-consistent runs, the preliminary ones and those for corrections included. Energies and band edges depend on the program, functional, cutoff and k-points. VASP's pressures are less well converged than its energies
| Program | Functional | Cutoff (eV) | Cell | Å³/atom | k-points | Energy (eV) | Pressure (GPa) | Largest force (eV/Å) |
| --- | --- | --- | --- | --- | --- | --- | --- | --- |
| VASP | r2scan+rvv10 (spin) | 500 | Sr1Po1 | 40.395 | 8 | −81.87916 |  | 0.0000 |
| VASP | r2scan+rvv10 | 600 | Sr1Po1 | 39.592 | 8 | −81.88693 | 0.033 | 0.0000 |
| VASP | r2scan+rvv10 | 600 | Sr1Po1 | 39.592 | 16 | −81.90217 | −0.034 | 0.0000 |
| VASP | r2scan+rvv10 (spin) | 500 | V4Po8 | 28.628 | 4 | −536.86711 |  | 0.2379 |
| VASP | r2scan+rvv10 (spin) | 600 | V4Po8 | 28.554 | 4 | −536.98941 | 0.060 | 0.0219 |
| VASP | r2scan+rvv10 (spin) | 600 | V4Po8 | 28.554 | 15 | −536.99024 | 0.012 | 0.0282 |
| VASP | r2scan+rvv10 | 500 | V4Po8 | 28.554 | 6 | −530.36504 |  | 1.0156 |
| VASP | r2scan+rvv10 (spin) | 500 | V4Po8 | 28.554 | 6 | −536.88102 |  | 0.0296 |
| VASP | r2scan+rvv10 (spin) | 500 | V4Po8 | 28.554 | 14 | −536.61860 |  | 0.0142 |
| VASP | r2scan+rvv10 (spin) | 500 | V8Po16 | 28.554 | 9 | −1073.54054 |  | 0.1148 |
| VASP | r2scan+rvv10 (spin) | 600 | V4Po8 | 28.554 | 8 | −536.98923 | 0.012 | 0.0292 |
| VASP | r2scan+rvv10 (spin) | 500 | Sr2Po4 | 38.914 | 6 | −281.09069 |  | 0.0006 |
| VASP | r2scan+rvv10 | 600 | Sr2Po4 | 37.477 | 6 | −281.14522 | −0.000 | 0.0011 |
| VASP | r2scan+rvv10 | 600 | Sr2Po4 | 37.477 | 18 | −281.13115 | 0.014 | 0.0088 |
| VASP | r2scan+rvv10 (spin) | 500 | V3Po4 | 28.511 | 9 | −283.19973 |  | 0.9587 |
| VASP | r2scan+rvv10 (spin) | 600 | V3Po4 | 26.646 | 18 | −284.64786 | −0.030 | 0.0157 |
| VASP | r2scan+rvv10 (spin) | 600 | V3Po4 | 26.617 | 18 | −284.64780 | 0.006 | 0.0231 |
| VASP | r2scan+rvv10 | 500 | V3Po4 | 26.617 | 40 | −281.24359 |  | 0.8773 |
| VASP | r2scan+rvv10 (spin) | 500 | V3Po4 | 26.617 | 40 | −284.56317 |  | 0.0350 |
| VASP | r2scan+rvv10 (spin) | 500 | V3Po4 | 26.617 | 40 | −284.45418 |  | 0.1700 |
| VASP | r2scan+rvv10 (spin) | 500 | V3Po4 | 26.617 | 40 | −284.36037 |  | 0.3072 |
| VASP | r2scan+rvv10 (spin) | 500 | V6Po8 | 26.617 | 38 | −568.94506 |  | 0.1247 |
| VASP | r2scan+rvv10 (spin) | 500 | V3Po4 | 26.617 | 43 | −284.56365 |  | 0.0308 |
| VASP | r2scan+rvv10 (spin) | 500 | V6Po8 | 26.617 | 31 | −568.95867 |  | 0.1544 |
| VASP | r2scan+rvv10 (spin) | 500 | V3Po4 | 26.617 | 61 | −284.56230 |  | 0.0282 |
| VASP | r2scan+rvv10 (spin) | 500 | V6Po8 | 26.617 | 38 | −568.94620 |  | 0.1420 |
| VASP | r2scan+rvv10 (spin) | 500 | V3Po4 | 26.617 | 43 | −284.56114 |  | 0.0392 |
| VASP | r2scan+rvv10 (spin) | 500 | V6Po8 | 26.617 | 38 | −568.86718 |  | 0.2037 |
| VASP | r2scan+rvv10 (spin) | 600 | V3Po4 | 26.617 | 72 | −284.62856 | 0.058 | 0.0271 |
| VASP | r2scan+rvv10 (spin) | 500 | V3Po4 | 28.511 | 40 | −283.21820 |  | 0.9643 |
| VASP | r2scan+rvv10 (spin) | 500 | V3Po4 | 28.511 | 40 | −283.08979 |  | 1.0541 |
| VASP | r2scan+rvv10 (spin) | 500 | V6Po8 | 28.511 | 38 | −566.26378 |  | 1.0955 |
| VASP | r2scan+rvv10 (spin) | 500 | V3Po4 | 28.511 | 43 | −283.21058 |  | 0.9642 |
| VASP | r2scan+rvv10 (spin) | 500 | Po3 | 38.978 | 9 | −176.42415 |  | 0.1847 |
| VASP | r2scan+rvv10 | 600 | Po3 | 37.831 | 9 | −176.47221 | −0.032 | 0.0028 |
| VASP | r2scan+rvv10 | 600 | Po3 | 37.831 | 31 | −176.51426 | −0.193 | 0.0213 |
| VASP | r2scan+rvv10 (spin) | 500 | V4Po4 | 25.839 | 10 | −299.48182 |  | 0.2220 |
| VASP | r2scan+rvv10 (spin) | 600 | V4Po4 | 25.653 | 16 | −300.32328 | −0.036 | 0.0085 |
| VASP | r2scan+rvv10 (spin) | 600 | V4Po4 | 25.686 | 10 | −300.28099 | −0.003 | 0.0152 |
| VASP | r2scan+rvv10 (spin) | 600 | V4Po4 | 25.686 | 30 | −300.33574 | −0.078 | 0.0232 |
| VASP | r2scan+rvv10 | 500 | V4Po4 | 25.686 | 16 | −293.57395 |  | 0.0125 |
| VASP | r2scan+rvv10 (spin) | 500 | V4Po4 | 25.686 | 16 | −300.24510 |  | 0.0209 |
| VASP | r2scan+rvv10 (spin) | 500 | V4Po4 | 25.686 | 16 | −300.61330 |  | 0.0490 |
| VASP | r2scan+rvv10 (spin) | 500 | V4Po4 | 25.686 | 16 | −300.20946 |  | 0.0218 |
| VASP | r2scan+rvv10 (spin) | 500 | V4Po4 | 25.686 | 16 | −300.62070 |  | 0.0233 |
| VASP | r2scan+rvv10 (spin) | 500 | V8Po8 | 25.686 | 10 | −601.22456 |  | 0.0853 |
| VASP | r2scan+rvv10 (spin) | 500 | V4Po4 | 25.686 | 16 | −300.24394 |  | 0.0237 |
| VASP | r2scan+rvv10 (spin) | 500 | V8Po8 | 25.686 | 14 | −600.84614 |  | 0.3314 |
| VASP | r2scan+rvv10 (spin) | 500 | V4Po4 | 25.686 | 16 | −300.24357 |  | 0.0215 |
| VASP | r2scan+rvv10 (spin) | 500 | V8Po8 | 25.686 | 10 | −601.26138 |  | 0.1320 |
| VASP | r2scan+rvv10 (spin) | 500 | V8Po8 | 25.686 | 12 | −600.87977 |  | 0.3490 |
| VASP | r2scan+rvv10 (spin) | 500 | V4Po4 | 25.686 | 18 | −300.24545 |  | 0.0226 |
| VASP | r2scan+rvv10 (spin) | 600 | V4Po4 | 24.927 | 10 | −300.81699 | −0.015 | 0.0163 |
| VASP | r2scan+rvv10 (spin) | 600 | V4Po4 | 24.908 | 10 | −300.81683 | 0.021 | 0.0197 |
| VASP | r2scan+rvv10 (spin) | 600 | V8Po8 | 25.010 | 6 | −601.56287 | 0.000 | 0.0188 |
| VASP | r2scan+rvv10 (spin) | 600 | V4Po4 | 24.908 | 28 | −300.87982 | −0.046 | 0.0209 |
| VASP | r2scan+rvv10 (spin) | 500 | V4Po4 | 25.839 | 35 | −299.52265 |  | 0.2075 |
| VASP | r2scan+rvv10 (spin) | 500 | V4Po4 | 25.839 | 35 | −299.88333 |  | 0.2944 |
| VASP | r2scan+rvv10 (spin) | 500 | V4Po4 | 25.839 | 35 | −299.75794 |  | 0.2299 |
| VASP | r2scan+rvv10 (spin) | 500 | V4Po4 | 24.908 | 30 | −300.02662 |  | 0.0232 |
| VASP | r2scan+rvv10 (spin) | 500 | V4Po4 | 24.908 | 30 | −300.62161 |  | 0.0825 |
| VASP | r2scan+rvv10 (spin) | 500 | V4Po4 | 24.908 | 30 | −299.90205 |  | 0.0708 |
| VASP | r2scan+rvv10 (spin) | 500 | V4Po4 | 24.908 | 30 | −300.80373 |  | 0.0256 |
| VASP | r2scan+rvv10 (spin) | 500 | V8Po8 | 24.908 | 26 | −601.20390 |  | 0.1032 |
| VASP | r2scan+rvv10 (spin) | 500 | V4Po4 | 24.908 | 36 | −300.02218 |  | 0.0229 |
| VASP | r2scan+rvv10 (spin) | 500 | V8Po8 | 24.908 | 18 | −600.87418 |  | 0.6020 |
| VASP | r2scan+rvv10 | 600 | C1O2 | 650.000 | 1 | −25.19197 | −0.000 | 0.0064 |
| VASP | r2scan+rvv10 | 600 | C1O2 | 650.000 | 1 | −25.19195 | −0.000 | 0.0064 |
| VASP | r2scan+rvv10 (spin) | 500 | C4O8 | 17.268 | 4 | −101.83379 |  | 0.3835 |
| VASP | r2scan+rvv10 | 600 | C4O8 | 13.412 | 4 | −102.13508 | −0.073 | 0.0234 |
| VASP | r2scan+rvv10 | 600 | C4O8 | 13.446 | 4 | −102.13466 | −0.009 | 0.0006 |
| VASP | r2scan+rvv10 | 600 | C4O8 | 13.446 | 15 | −102.13500 | −0.185 | 0.0004 |
| VASP | r2scan+rvv10 (spin) | 500 | C4O8 | 14.733 | 6 | −102.00402 |  | 0.3249 |
| VASP | r2scan+rvv10 | 600 | C4O8 | 13.441 | 4 | −102.13432 | −0.039 | 0.0099 |
| VASP | r2scan+rvv10 | 600 | C4O8 | 13.441 | 15 | −102.13514 | −0.208 | 0.0097 |
| VASP | r2scan+rvv10 (spin) | 500 | C2O4 | 14.759 | 18 | −50.96311 |  | 0.3321 |
| VASP | r2scan+rvv10 | 600 | C2O4 | 13.429 | 15 | −51.01568 | −0.078 | 0.0307 |
| VASP | r2scan+rvv10 | 600 | C2O4 | 13.429 | 60 | −51.01582 | −0.233 | 0.0301 |
| VASP | r2scan+rvv10 (spin) | 500 | V18C15 | 9.743 | 8 | −454.75849 |  | 0.0783 |
| VASP | r2scan+rvv10 | 600 | V18C15 | 9.631 | 9 | −455.22287 | 0.158 | 0.0064 |
| VASP | r2scan+rvv10 (spin) | 500 | V18C15 | 9.631 | 18 | −454.84022 |  | 0.0256 |
| VASP | r2scan+rvv10 | 500 | V18C15 | 9.631 | 18 | −454.84021 |  | 0.0230 |
| VASP | r2scan+rvv10 (spin) | 500 | V18C15 | 9.631 | 18 | −454.84022 |  | 0.0210 |
| VASP | r2scan+rvv10 (spin) | 500 | V18C15 | 9.631 | 18 | −454.84021 |  | 0.0209 |
| VASP | r2scan+rvv10 (spin) | 500 | V18C15 | 9.631 | 18 | −454.84020 |  | 0.0167 |
| VASP | r2scan+rvv10 (spin) | 500 | V18C15 | 9.631 | 18 | −454.84023 |  | 0.0216 |
| VASP | r2scan+rvv10 | 600 | V18C15 | 9.631 | 25 | −455.21061 | 0.201 | 0.0201 |
| VASP | r2scan+rvv10 (spin) | 500 | Po2O2V2 | 20.877 | 10 | −169.35754 |  | 1.3415 |
| VASP | r2scan+rvv10 (spin) | 600 | Po2O2V2 | 18.901 | 16 | −169.61802 | −0.148 | 0.0332 |
| VASP | r2scan+rvv10 (spin) | 600 | Po2O2V2 | 19.123 | 18 | −169.56179 | 0.028 | 0.0129 |
| VASP | r2scan+rvv10 | 500 | Po2O2V2 | 19.123 | 30 | −167.99714 |  | 1.0652 |
| VASP | r2scan+rvv10 (spin) | 500 | Po2O2V2 | 19.123 | 30 | −169.50262 |  | 0.0168 |
| VASP | r2scan+rvv10 (spin) | 500 | Po2O2V2 | 19.123 | 30 | −169.44006 |  | 0.0615 |
| VASP | r2scan+rvv10 (spin) | 500 | Po4O4V4 | 19.123 | 20 | −338.98975 |  | 0.0332 |
| VASP | r2scan+rvv10 (spin) | 500 | Po4O4V4 | 19.123 | 27 | −338.95235 |  | 0.1183 |
| VASP | r2scan+rvv10 (spin) | 500 | Po2O2V2 | 19.123 | 33 | −169.50520 |  | 0.0455 |
| VASP | r2scan+rvv10 (spin) | 500 | Po4O4V4 | 19.123 | 46 | −338.96019 |  | 0.0771 |
| VASP | r2scan+rvv10 (spin) | 500 | Po2O2V2 | 19.123 | 40 | −169.50993 |  | 0.0437 |
| VASP | r2scan+rvv10 (spin) | 600 | Po2O2V2 | 19.123 | 50 | −169.55058 | −0.000 | 0.0700 |
| VASP | r2scan+rvv10 (spin) | 500 | V32C28 | 9.641 | 4 | −821.56487 |  | 0.3353 |
| VASP | r2scan+rvv10 | 600 | V32C28 | 9.476 | 4 | −822.38322 | 0.034 | 0.0055 |
| VASP | r2scan+rvv10 (spin) | 500 | V32C28 | 9.476 | 8 | −821.65806 |  | 0.0267 |
| VASP | r2scan+rvv10 | 500 | V32C28 | 9.476 | 8 | −821.65806 |  | 0.0260 |
| VASP | r2scan+rvv10 (spin) | 500 | V32C28 | 9.476 | 8 | −821.65805 |  | 0.0215 |
| VASP | r2scan+rvv10 (spin) | 500 | V32C28 | 9.476 | 8 | −821.65806 |  | 0.0251 |
| VASP | r2scan+rvv10 | 600 | V32C28 | 9.476 | 10 | −822.36805 | 0.027 | 0.0264 |
| VASP | r2scan+rvv10 (spin) | 500 | V4O6 | 10.055 | 17 | −124.83839 |  | 0.1043 |
| VASP | r2scan+rvv10 (spin) | 600 | V4O6 | 9.929 | 23 | −124.89389 | 0.062 | 0.0099 |
| VASP | r2scan+rvv10 | 500 | V4O6 | 9.929 | 40 | −122.35836 |  | 0.6744 |
| VASP | r2scan+rvv10 (spin) | 500 | V4O6 | 9.929 | 40 | −124.84104 |  | 0.0138 |
| VASP | r2scan+rvv10 (spin) | 500 | V4O6 | 9.929 | 40 | −124.65117 |  | 0.3168 |
| VASP | r2scan+rvv10 (spin) | 500 | V4O6 | 9.929 | 40 | −124.71621 |  | 0.3288 |
| VASP | r2scan+rvv10 (spin) | 500 | V4O6 | 9.929 | 40 | −124.72509 |  | 0.3484 |
| VASP | r2scan+rvv10 (spin) | 500 | V8O12 | 9.929 | 26 | −249.75423 |  | 0.2967 |
| VASP | r2scan+rvv10 (spin) | 500 | V4O6 | 9.929 | 44 | −124.84139 |  | 0.0163 |
| VASP | r2scan+rvv10 (spin) | 500 | V8O12 | 9.929 | 26 | −249.70000 |  | 0.3802 |
| VASP | r2scan+rvv10 (spin) | 500 | V8O12 | 9.929 | 26 | −249.47621 |  | 0.4850 |
| VASP | r2scan+rvv10 (spin) | 600 | V8O12 | 9.792 | 14 | −249.95287 | 0.009 | 0.0131 |
| VASP | r2scan+rvv10 (spin) | 600 | V8O12 | 9.826 | 14 | −249.88004 | 0.149 | 0.0253 |
| VASP | r2scan+rvv10 (spin) | 600 | V8O12 | 9.792 | 73 | −249.95340 | −0.010 | 0.0190 |
| VASP | r2scan+rvv10 (spin) | 600 | V8O12 | 9.826 | 73 | −249.87248 | 0.072 | 0.0407 |
